# More states and competing phases in DFT: V2Fe5Te2S8

DFT here is VASP in r²SCAN+rVV10.

S4, as DFT relaxed it:
Cm; a 28.699, b 3.422, c 5.992, α 90.0, β 96.0, γ 90.0
V 2a 0.401 0.000 0.520
V 2a 0.095 0.000 0.069
Fe 2a 0.003 0.500 0.499
Fe 2a 0.104 0.500 0.476
Fe 2a 0.191 0.000 0.060
Fe 2a 0.412 0.500 0.925
Fe 2a 0.313 0.500 0.953
Te 2a 0.252 0.500 0.244
Te 2a 0.251 0.000 0.767
S 2a 0.046 0.500 0.174
S 2a 0.059 0.000 0.676
S 2a 0.447 0.500 0.328
S 2a 0.459 0.000 0.819
S 2a 0.154 0.000 0.374
S 2a 0.146 0.500 0.887
S 2a 0.352 0.500 0.628
S 2a 0.360 0.000 0.124
V has 6 S at 2.32–2.56 Å; Fe has 6 Te/S at 2.26–2.64 Å; V–Fe contacts of 2.76 Å.

The relaxation of S4 on the coarser k-mesh, printed by the script:
step   energy/eV  volume/Å³  force/(eV/Å)  pressure/GPa  cycles
   1  -231.29813    282.273        0.4765         2.004      41
   2  -231.33068    287.951        0.4946         0.508      27
   3  -231.39964    291.331        0.2654         0.559      25
   4  -231.42501    292.917        0.1905         0.239      22
   5   -231.4349    292.519        0.0606         0.152      18
   6  -231.43595    292.715        0.0331         0.106      19
   7  -231.43613    292.649        0.0151         0.155      21

VASP's OSZICAR for S4, on the final 10×6×3 k-mesh:
       N       E                     dE             d eps       ncg     rms          rms(c)
DAV:   1     0.403055640089E+04    0.40306E+04   -0.73450E+04 58290   0.280E+03
DAV:   2     0.546758401811E+03   -0.34838E+04   -0.33096E+04 59145   0.106E+03
DAV:   3    -0.182873228025E+03   -0.72963E+03   -0.66796E+03 86280   0.685E+02
DAV:   4    -0.291884317471E+03   -0.10901E+03   -0.10195E+03 84450   0.304E+02
DAV:   5    -0.311079104815E+03   -0.19195E+02   -0.18574E+02 88320   0.112E+02
DAV:   6    -0.315143706094E+03   -0.40646E+01   -0.39762E+01 88320   0.614E+01    0.538E+01
DAV:   7    -0.232164744423E+03    0.82979E+02   -0.13434E+02 75420   0.260E+02    0.327E+01
DAV:   8    -0.235260171953E+03   -0.30954E+01   -0.40300E+01 86415   0.140E+02    0.348E+01
DAV:   9    -0.230058634508E+03    0.52015E+01   -0.28472E+01 88320   0.670E+01    0.226E+01
DAV:  10    -0.230192260279E+03   -0.13363E+00   -0.33978E+00 88260   0.315E+01    0.202E+01
DAV:  11    -0.230323085577E+03   -0.13083E+00   -0.20375E+00 82200   0.333E+01    0.181E+01
DAV:  12    -0.230741317145E+03   -0.41823E+00   -0.26283E+00 81330   0.408E+01    0.149E+01
DAV:  13    -0.231200969821E+03   -0.45965E+00   -0.21295E+00 84840   0.289E+01    0.668E+00
DAV:  14    -0.231314970774E+03   -0.11400E+00   -0.12365E+00 87465   0.250E+01    0.561E+00
DAV:  15    -0.231320473176E+03   -0.55024E-02   -0.35277E-01 87780   0.131E+01    0.311E+00
DAV:  16    -0.231368003043E+03   -0.47530E-01   -0.15336E-01 88320   0.750E+00    0.301E+00
DAV:  17    -0.231411285442E+03   -0.43282E-01   -0.15752E-01 86940   0.737E+00    0.164E+00
DAV:  18    -0.231425986538E+03   -0.14701E-01   -0.51933E-02 88320   0.317E+00    0.132E+00
DAV:  19    -0.231439491659E+03   -0.13505E-01   -0.24670E-02 88320   0.274E+00    0.953E-01
DAV:  20    -0.231448678948E+03   -0.91873E-02   -0.27454E-02 88320   0.337E+00    0.755E-01
DAV:  21    -0.231451110289E+03   -0.24313E-02   -0.75596E-03 88320   0.147E+00    0.684E-01
DAV:  22    -0.231451659190E+03   -0.54890E-03   -0.30862E-03 88320   0.136E+00    0.438E-01
DAV:  23    -0.231452517490E+03   -0.85830E-03   -0.26701E-03 88320   0.133E+00    0.239E-01
DAV:  24    -0.231452897335E+03   -0.37985E-03   -0.14438E-03 88320   0.860E-01    0.138E-01
DAV:  25    -0.231453044716E+03   -0.14738E-03   -0.41479E-04 88320   0.270E-01    0.891E-02
DAV:  26    -0.231453102616E+03   -0.57900E-04   -0.11806E-04 84765   0.209E-01    0.591E-02
DAV:  27    -0.231453162750E+03   -0.60134E-04   -0.78943E-05 64065   0.195E-01    0.313E-02
DAV:  28    -0.231453176306E+03   -0.13556E-04   -0.29295E-05 51420   0.103E-01    0.204E-02
DAV:  29    -0.231453183298E+03   -0.69920E-05   -0.31814E-05 55890   0.740E-02    0.182E-02
DAV:  30    -0.231453188089E+03   -0.47911E-05   -0.14835E-05 43995   0.589E-02
   1 F= -.23145319E+03 E0= -.23143387E+03  d E =-.386398E-01  mag=    12.1720

S5, as DFT relaxed it:
C2/m; a 28.619, b 3.392, c 6.023, α 90.0, β 96.0, γ 90.0
V 4i 0.593 0.000 0.567
Fe 2a 0.000 0.000 0.000
Fe 4i 0.602 0.500 0.975
Fe 4i 0.689 0.000 0.557
Te 4i 0.751 0.500 0.736
S 4i 0.544 0.500 0.673
S 4i 0.556 0.000 0.175
S 4i 0.652 0.000 0.870
S 4i 0.644 0.500 0.384
V has 6 S at 2.34–2.56 Å; Fe has 6 Te/S at 2.27–2.63 Å; V–Fe contacts of 2.77 Å.

The relaxation of S5 on the coarser k-mesh, printed by the script:
step   energy/eV  volume/Å³  force/(eV/Å)  pressure/GPa  cycles
   1   -231.0535    274.591        1.1512         4.241      33
   2  -231.13757    280.118        1.2367         2.898      22
   3  -231.46879    287.769        0.4567          0.68      18
   4  -231.49016    292.214         0.415        -0.061      23
   5  -231.52337    291.233        0.0891         -0.07      22
   6  -231.52208     290.67        0.1585         0.157      18
   7  -231.52647    290.478        0.0444         0.142      19
   8  -231.52648     290.82        0.0196         0.104      20

VASP's OSZICAR for S5, on the final 10×6×3 k-mesh:
       N       E                     dE             d eps       ncg     rms          rms(c)
DAV:   1     0.488278006927E+04    0.48828E+04   -0.66687E+04 51784   0.301E+03
DAV:   2     0.974186380346E+03   -0.39086E+04   -0.36948E+04 50120   0.117E+03
DAV:   3    -0.430096210520E+02   -0.10172E+04   -0.95096E+03 78464   0.947E+02
DAV:   4    -0.252445389911E+03   -0.20944E+03   -0.18588E+03 78120   0.485E+02
DAV:   5    -0.298402324423E+03   -0.45957E+02   -0.42679E+02 82192   0.268E+02
DAV:   6    -0.310317346746E+03   -0.11915E+02   -0.11509E+02 82432   0.131E+02    0.536E+01
DAV:   7    -0.230096243891E+03    0.80221E+02   -0.16717E+02 78224   0.287E+02    0.311E+01
DAV:   8    -0.234236113345E+03   -0.41399E+01   -0.63915E+01 82304   0.152E+02    0.338E+01
DAV:   9    -0.229586995497E+03    0.46491E+01   -0.27280E+01 82280   0.837E+01    0.215E+01
DAV:  10    -0.230043809312E+03   -0.45681E+00   -0.46152E+00 80208   0.432E+01    0.178E+01
DAV:  11    -0.230380557219E+03   -0.33675E+00   -0.28107E+00 73328   0.424E+01    0.147E+01
DAV:  12    -0.231757200945E+03   -0.13766E+01   -0.61975E+00 78672   0.448E+01    0.181E+01
DAV:  13    -0.231265619805E+03    0.49158E+00   -0.80862E+00 73960   0.451E+01    0.648E+00
DAV:  14    -0.231430932108E+03   -0.16531E+00   -0.90292E-01 80728   0.161E+01    0.307E+00
DAV:  15    -0.231454180004E+03   -0.23248E-01   -0.21947E-01 82288   0.105E+01    0.261E+00
DAV:  16    -0.231475718773E+03   -0.21539E-01   -0.80348E-02 82432   0.595E+00    0.209E+00
DAV:  17    -0.231505697151E+03   -0.29978E-01   -0.10565E-01 82432   0.534E+00    0.171E+00
DAV:  18    -0.231520841165E+03   -0.15144E-01   -0.57850E-02 82272   0.427E+00    0.149E+00
DAV:  19    -0.231527320785E+03   -0.64796E-02   -0.27332E-02 80960   0.451E+00    0.119E+00
DAV:  20    -0.231528847287E+03   -0.15265E-02   -0.21994E-02 82368   0.389E+00    0.730E-01
DAV:  21    -0.231530575981E+03   -0.17287E-02   -0.11864E-02 82112   0.223E+00    0.337E-01
DAV:  22    -0.231531684246E+03   -0.11083E-02   -0.47705E-03 82384   0.117E+00    0.247E-01
DAV:  23    -0.231532187194E+03   -0.50295E-03   -0.13087E-03 81792   0.735E-01    0.168E-01
DAV:  24    -0.231532435424E+03   -0.24823E-03   -0.63009E-04 82296   0.437E-01    0.107E-01
DAV:  25    -0.231532567228E+03   -0.13180E-03   -0.34757E-04 81496   0.293E-01    0.667E-02
DAV:  26    -0.231532616437E+03   -0.49209E-04   -0.15338E-04 70272   0.245E-01    0.475E-02
DAV:  27    -0.231532658085E+03   -0.41648E-04   -0.98583E-05 66568   0.193E-01    0.304E-02
DAV:  28    -0.231532674413E+03   -0.16328E-04   -0.42018E-05 52968   0.127E-01    0.199E-02
DAV:  29    -0.231532680737E+03   -0.63237E-05   -0.36314E-05 47816   0.121E-01    0.121E-02
DAV:  30    -0.231532685123E+03   -0.43858E-05   -0.34176E-05 48576   0.598E-02
   1 F= -.23153269E+03 E0= -.23151905E+03  d E =-.272642E-01  mag=    11.4974

S25, as DFT relaxed it:
Cm; a 28.704, b 3.422, c 5.993, α 90.0, β 95.9, γ 90.0
V 2a 0.063 0.500 0.468
V 2a 0.369 0.500 0.919
Fe 2a 0.462 0.000 0.490
Fe 2a 0.360 0.000 0.513
Fe 2a 0.273 0.500 0.928
Fe 2a 0.053 0.000 0.063
Fe 2a 0.151 0.000 0.034
Te 2a 0.212 0.000 0.743
Te 2a 0.213 0.500 0.221
S 2a 0.418 0.000 0.815
S 2a 0.405 0.500 0.313
S 2a 0.017 0.000 0.660
S 2a 0.005 0.500 0.170
S 2a 0.311 0.500 0.614
S 2a 0.318 0.000 0.101
S 2a 0.113 0.000 0.360
S 2a 0.104 0.500 0.864
V has 6 S at 2.32–2.56 Å; Fe has 6 Te/S at 2.26–2.64 Å; V–Fe contacts of 2.76 Å.

The relaxation of S25 on the coarser k-mesh, printed by the script:
step   energy/eV  volume/Å³  force/(eV/Å)  pressure/GPa  cycles
   1  -230.96614    274.882         1.123         4.733      35
   2  -231.07193    280.414        1.1294         3.366      22
   3  -231.39538    289.798        0.3839         0.753      21
   4  -231.39973    295.256        0.4038         -0.32      23
   5  -231.43467    293.357        0.1071        -0.103      17
   6  -231.43419    292.625         0.126         0.179      18
   7  -231.43624    292.649        0.0232         0.142      20
   8  -231.43657    293.021         0.022         0.069      20
   9  -231.43715    293.021         0.022         0.057      30
  10  -231.39961    298.917        0.1974        -1.254      21
  11  -231.43687    292.732        0.0181         0.119      21

VASP's OSZICAR for S25, on the final 10×6×3 k-mesh:
       N       E                     dE             d eps       ncg     rms          rms(c)
DAV:   1     0.405277917843E+04    0.40528E+04   -0.73027E+04 57555   0.281E+03
DAV:   2     0.551046607988E+03   -0.35017E+04   -0.33250E+04 59010   0.106E+03
DAV:   3    -0.182439689415E+03   -0.73349E+03   -0.67154E+03 86295   0.689E+02
DAV:   4    -0.291865805127E+03   -0.10943E+03   -0.10252E+03 84720   0.304E+02
DAV:   5    -0.311083279001E+03   -0.19217E+02   -0.18614E+02 88320   0.112E+02
DAV:   6    -0.315151778065E+03   -0.40685E+01   -0.39823E+01 88320   0.614E+01    0.538E+01
DAV:   7    -0.232121593800E+03    0.83030E+02   -0.13421E+02 74910   0.260E+02    0.326E+01
DAV:   8    -0.235261362615E+03   -0.31398E+01   -0.40520E+01 86580   0.140E+02    0.348E+01
DAV:   9    -0.230060915320E+03    0.52004E+01   -0.28400E+01 88320   0.669E+01    0.226E+01
DAV:  10    -0.230195388510E+03   -0.13447E+00   -0.33910E+00 88260   0.313E+01    0.202E+01
DAV:  11    -0.230316930574E+03   -0.12154E+00   -0.20354E+00 82410   0.331E+01    0.180E+01
DAV:  12    -0.230756456585E+03   -0.43953E+00   -0.26218E+00 81390   0.410E+01    0.149E+01
DAV:  13    -0.231185935855E+03   -0.42948E+00   -0.20968E+00 84690   0.285E+01    0.646E+00
DAV:  14    -0.231318574059E+03   -0.13264E+00   -0.11455E+00 87540   0.242E+01    0.544E+00
DAV:  15    -0.231324502553E+03   -0.59285E-02   -0.33637E-01 87855   0.130E+01    0.312E+00
DAV:  16    -0.231370059979E+03   -0.45557E-01   -0.15497E-01 88320   0.754E+00    0.303E+00
DAV:  17    -0.231411717325E+03   -0.41657E-01   -0.15485E-01 86940   0.742E+00    0.163E+00
DAV:  18    -0.231426095589E+03   -0.14378E-01   -0.51277E-02 88290   0.313E+00    0.131E+00
DAV:  19    -0.231439603565E+03   -0.13508E-01   -0.24327E-02 88320   0.270E+00    0.962E-01
DAV:  20    -0.231448730154E+03   -0.91266E-02   -0.27891E-02 88320   0.343E+00    0.768E-01
DAV:  21    -0.231451120957E+03   -0.23908E-02   -0.75486E-03 88320   0.147E+00    0.695E-01
DAV:  22    -0.231451702939E+03   -0.58198E-03   -0.30483E-03 88320   0.136E+00    0.456E-01
DAV:  23    -0.231452563476E+03   -0.86054E-03   -0.29567E-03 88320   0.142E+00    0.243E-01
DAV:  24    -0.231452945384E+03   -0.38191E-03   -0.14630E-03 88320   0.845E-01    0.143E-01
DAV:  25    -0.231453093663E+03   -0.14828E-03   -0.39299E-04 88320   0.269E-01    0.937E-02
DAV:  26    -0.231453158848E+03   -0.65185E-04   -0.15420E-04 86490   0.249E-01    0.571E-02
DAV:  27    -0.231453218505E+03   -0.59658E-04   -0.72303E-05 61140   0.194E-01    0.313E-02
DAV:  28    -0.231453231486E+03   -0.12980E-04   -0.33338E-05 54705   0.103E-01    0.204E-02
DAV:  29    -0.231453239778E+03   -0.82924E-05   -0.36010E-05 58035   0.765E-02    0.196E-02
DAV:  30    -0.231453244347E+03   -0.45688E-05   -0.15981E-05 46365   0.585E-02
   1 F= -.23145324E+03 E0= -.23143394E+03  d E =-.386019E-01  mag=    12.1773

S261, as DFT relaxed it:
P-1; a 3.391, b 6.117, c 14.538, α 83.6, β 83.4, γ 90.0
V 2i 0.099 0.309 0.806
Fe 1e 0.500 0.500 0.000
Fe 2i 0.597 0.916 0.809
Fe 2i 0.191 0.387 0.619
Te 2i 0.750 0.265 0.500
S 2i 0.547 0.176 0.911
S 2i 0.059 0.653 0.884
S 2i 0.149 0.044 0.702
S 2i 0.648 0.525 0.705
V has 6 S at 2.33–2.51 Å; Fe has 5 or 6 Te/S at 2.29–2.58 Å; V–Fe contacts of 2.68 Å.

The relaxation of S261 on the coarser k-mesh, printed by the script:
step   energy/eV  volume/Å³  force/(eV/Å)  pressure/GPa  cycles
   1  -230.98081    288.512        0.3623          1.21      39
   2  -231.01914    294.283        0.3483         0.252      24
   3  -231.07118    297.255        0.1531         0.286      30
   4  -231.07615    298.169        0.0933         0.052      24
   5  -231.07822    297.599        0.0112         0.134      23

VASP's OSZICAR for S261, on the final 10×6×3 k-mesh:
       N       E                     dE             d eps       ncg     rms          rms(c)
DAV:   1     0.485975715740E+04    0.48598E+04   -0.67146E+04 51952   0.298E+03
DAV:   2     0.961564588231E+03   -0.38982E+04   -0.36859E+04 50544   0.116E+03
DAV:   3    -0.461353607528E+02   -0.10077E+04   -0.94230E+03 78672   0.941E+02
DAV:   4    -0.253105260425E+03   -0.20697E+03   -0.18374E+03 78360   0.480E+02
DAV:   5    -0.298779558930E+03   -0.45674E+02   -0.42593E+02 82272   0.266E+02
DAV:   6    -0.310623395166E+03   -0.11844E+02   -0.11431E+02 82432   0.130E+02    0.534E+01
DAV:   7    -0.229436592936E+03    0.81187E+02   -0.16940E+02 78192   0.286E+02    0.305E+01
DAV:   8    -0.233735168794E+03   -0.42986E+01   -0.67666E+01 82400   0.152E+02    0.328E+01
DAV:   9    -0.229186799321E+03    0.45484E+01   -0.26187E+01 82200   0.854E+01    0.206E+01
DAV:  10    -0.229692906549E+03   -0.50611E+00   -0.46817E+00 79912   0.384E+01    0.163E+01
DAV:  11    -0.230629801435E+03   -0.93689E+00   -0.58270E+00 80000   0.465E+01    0.217E+01
DAV:  12    -0.230870008056E+03   -0.24021E+00   -0.12668E+01 72336   0.538E+01    0.124E+01
DAV:  13    -0.230830028644E+03    0.39979E-01   -0.16334E+00 73064   0.371E+01    0.717E+00
DAV:  14    -0.230917664463E+03   -0.87636E-01   -0.67180E-01 82432   0.142E+01    0.409E+00
DAV:  15    -0.230958648606E+03   -0.40984E-01   -0.18223E-01 80192   0.700E+00    0.278E+00
DAV:  16    -0.230998230966E+03   -0.39582E-01   -0.68782E-02 82040   0.489E+00    0.228E+00
DAV:  17    -0.231046207605E+03   -0.47977E-01   -0.10013E-01 81640   0.703E+00    0.165E+00
DAV:  18    -0.231063780200E+03   -0.17573E-01   -0.83183E-02 82064   0.703E+00    0.103E+00
DAV:  19    -0.231071307835E+03   -0.75276E-02   -0.40299E-02 82432   0.377E+00    0.638E-01
DAV:  20    -0.231075317403E+03   -0.40096E-02   -0.16091E-02 82256   0.209E+00    0.477E-01
DAV:  21    -0.231077936000E+03   -0.26186E-02   -0.60583E-03 81136   0.140E+00    0.317E-01
DAV:  22    -0.231078366405E+03   -0.43040E-03   -0.22162E-03 82328   0.106E+00    0.220E-01
DAV:  23    -0.231079210826E+03   -0.84442E-03   -0.10277E-03 82432   0.526E-01    0.170E-01
DAV:  24    -0.231079938292E+03   -0.72747E-03   -0.95833E-04 82336   0.673E-01    0.138E-01
DAV:  25    -0.231080286297E+03   -0.34800E-03   -0.47585E-04 78792   0.350E-01    0.124E-01
DAV:  26    -0.231080786481E+03   -0.50018E-03   -0.89736E-04 75960   0.575E-01    0.112E-01
DAV:  27    -0.231081124448E+03   -0.33797E-03   -0.12773E-03 81344   0.627E-01    0.102E-01
DAV:  28    -0.231081286585E+03   -0.16214E-03   -0.75528E-04 75968   0.436E-01    0.945E-02
DAV:  29    -0.231081379197E+03   -0.92611E-04   -0.73236E-04 77376   0.560E-01    0.878E-02
DAV:  30    -0.231081470717E+03   -0.91520E-04   -0.19430E-03 77576   0.806E-01    0.801E-02
DAV:  31    -0.231081525919E+03   -0.55202E-04   -0.22784E-03 77952   0.750E-01    0.594E-02
DAV:  32    -0.231081616169E+03   -0.90250E-04   -0.83281E-04 79360   0.441E-01    0.361E-02
DAV:  33    -0.231081660371E+03   -0.44202E-04   -0.14679E-04 70416   0.158E-01    0.266E-02
DAV:  34    -0.231081649246E+03    0.11125E-04   -0.18829E-04 57352   0.232E-01    0.171E-02
DAV:  35    -0.231081659455E+03   -0.10208E-04   -0.64402E-05 57464   0.923E-02    0.108E-02
DAV:  36    -0.231081661945E+03   -0.24908E-05   -0.18254E-05 46688   0.545E-02
   1 F= -.23108166E+03 E0= -.23106887E+03  d E =-.255913E-01  mag=    11.6480
